# A search for the easiest sulfiding for F1-1: K6CaPbSe4O12F2

Its self-consistent runs, the preliminary ones and those for corrections included. Energies and band edges depend on the cutoff and k-points, and different programs and functionals share no zero
| Program | Functional | Cutoff (eV) | Cell | Å³/atom | k-points | Energy (eV) | Pressure (GPa) | Largest force (eV/Å) |
| --- | --- | --- | --- | --- | --- | --- | --- | --- |
| VASP | r2scan+rvv10 (spin) | 500 | Ca1F2 | 13.533 | 10 | −30.16720 |  | 0.0000 |
| VASP | r2scan+rvv10 | 600 | Ca1F2 | 13.219 | 8 | −30.17697 | 0.034 | 0.0000 |
| VASP | r2scan+rvv10 | 600 | Ca1F2 | 13.219 | 29 | −30.17707 | 0.015 | 0.0000 |
| VASP | r2scan+rvv10 (spin) | 500 | K4Se2O6 | 18.960 | 8 | −115.28566 |  | 0.1335 |
| VASP | r2scan+rvv10 | 600 | K4Se2O6 | 18.366 | 6 | −115.31293 | −0.014 | 0.0035 |
| VASP | r2scan+rvv10 | 600 | K4Se2O6 | 18.366 | 23 | −115.31324 | 0.005 | 0.0033 |
| VASP | r2scan+rvv10 (spin) | 500 | Pb2Se2O6 | 15.970 | 14 | −185.67066 |  | 0.1150 |
| VASP | r2scan+rvv10 | 600 | Pb2Se2O6 | 15.567 | 11 | −185.69575 | 0.042 | 0.0100 |
| VASP | r2scan+rvv10 | 600 | Pb2Se2O6 | 15.567 | 48 | −185.69539 | 0.017 | 0.0103 |
| VASP | r2scan+rvv10 | 600 | S1H2 | 650.000 | 1 | −14.82476 | −0.001 | 0.0002 |
| VASP | r2scan+rvv10 | 600 | O1H2 | 650.000 | 1 | −15.06425 | −0.002 | 0.0013 |
| VASP | r2scan+rvv10 | 600 | O1H2 | 650.000 | 1 | −15.06427 | −0.002 | 0.0012 |
| VASP | r2scan+rvv10 (spin) | 500 | Pb1Se1 | 29.580 | 10 | −71.07349 |  | 0.0000 |
| VASP | r2scan+rvv10 | 600 | Pb1Se1 | 28.992 | 8 | −71.06243 | 0.111 | 0.0000 |
| VASP | r2scan+rvv10 | 600 | Pb1Se1 | 28.974 | 10 | −71.08074 | −0.006 | 0.0000 |
| VASP | r2scan+rvv10 | 600 | Pb1Se1 | 28.974 | 20 | −71.07363 | 0.083 | 0.0000 |
| VASP | r2scan+rvv10 (spin) | 500 | K8S4O16 | 15.361 | 6 | −247.31934 |  | 0.0981 |
| VASP | r2scan+rvv10 | 600 | K8S4O16 | 14.867 | 5 | −247.46121 | 0.054 | 0.0065 |
| VASP | r2scan+rvv10 | 600 | K8S4O16 | 14.867 | 16 | −247.46129 | 0.021 | 0.0091 |
| VASP | r2scan+rvv10 (spin) | 500 | K2Ca1Se2O6 | 16.589 | 5 | −111.32068 |  | 0.1842 |
| VASP | r2scan+rvv10 | 600 | K2Ca1Se2O6 | 16.227 | 5 | −111.33976 | 0.027 | 0.0061 |
| VASP | r2scan+rvv10 | 600 | K2Ca1Se2O6 | 16.227 | 20 | −111.33979 | 0.014 | 0.0060 |
